# Phonons of Ba in DFT: Ba4Ti3Si3

Calculated with VASP (r²SCAN+rVV10) and phonopy.

## The displacements

| Run | Atom | Displacement (Å) | Energy above the undisplaced cell (meV) | Restoring force over displacement (eV/Å²) | Electronic steps |
| --- | --- | --- | --- | --- | --- |
| 1 | Ba 1 | 0.0046 −0.0138 −0.0138 | 0.27 | 1.462 | 10 |
| 2 | Ba 1 | −0.0046 0.0138 0.0138 | 0.27 | 1.459 | 10 |

## The run that the report quotes

```
DAV:   4    -0.410325392628E+03   -0.36754E-03   -0.80816E-03  4732   0.345E-01    0.250E-01
DAV:   5    -0.410325954070E+03   -0.56144E-03   -0.11951E-03  5054   0.128E-01    0.926E-02
DAV:   6    -0.410326152285E+03   -0.19822E-03   -0.43557E-04  4662   0.875E-02    0.363E-02
DAV:   7    -0.410326141653E+03    0.10632E-04   -0.44718E-05  5162   0.355E-02    0.526E-03
DAV:   8    -0.410326145727E+03   -0.40741E-05   -0.38329E-06  3268   0.835E-03    0.236E-03
DAV:   9    -0.410326147040E+03   -0.13129E-05   -0.62924E-07  2850   0.457E-03    0.155E-03
DAV:  10    -0.410326147306E+03   -0.26589E-06   -0.11440E-07  2736   0.329E-03
   1 F= -.41032615E+03 E0= -.41028565E+03  d E =-.810004E-01
```

```
  FREE ENERGIE OF THE ION-ELECTRON SYSTEM (eV)
  ---------------------------------------------------
  free  energy   TOTEN  =      -410.32614731 eV

  energy  without entropy=     -410.24514687  energy(sigma->0) =     -410.28564709
 POSITION                                       TOTAL-FORCE (eV/Angst)
 -----------------------------------------------------------------------------------
      0.00459     -0.01376     -0.01376        -0.006624      0.019957      0.020308
     -0.00000     -5.02753     -5.02753         0.005176     -0.003746     -0.004511
     -2.51377     -2.51377     -2.51377        -0.004147     -0.003416     -0.003657
     -2.51377     -7.54130     -7.54130         0.000007     -0.001340     -0.000234
     -5.02753     -5.02753     -5.02753         0.001161      0.001865     -0.000310
     -2.51377     -2.51377     -7.54130         0.000166     -0.000725      0.000437
     -2.51377     -7.54130    -12.56883         0.000251     -0.001352     -0.000952
      2.51377      2.51377     -7.54130         0.000412     -0.000809     -0.000986
      2.51377     -2.51377    -12.56883         0.001294      0.000847     -0.000350
     -0.00000      0.00000    -10.05506         0.000071     -0.001354     -0.000179
      2.51377     -2.51377     -7.54130         0.000338     -0.001768     -0.001005
     -0.00000     -5.02753    -15.08260        -0.004012     -0.002256     -0.003686
     -0.00000     -0.00000     -5.02753         0.000396     -0.001377     -0.000970
      0.00000     -5.02753    -10.05506         0.000240      0.000383      0.000568
     -2.51377     -2.51377    -12.56883         0.005272     -0.004908     -0.004473
 -----------------------------------------------------------------------------------
    total drift:                               -0.000094      0.000121      0.000084
```

## Frequencies at the wave vectors that the supercell holds, in THz

(−0.267, −0.133, −0.067): 1.12 1.47 2.09

(−0.400, −0.200, 0.400): 1.20 1.67 2.10

(−0.333, 0.333, −0.333): 1.69 1.86 1.86

Further known sources of error: the form of the fit or interpolation.
